# Powder patterns and thermal motion: VXe2Se3N, polymorph S25

DFT here is VASP in r²SCAN+rVV10.

The nominal charges in VXe2Se3N are V +5, Xe +2, Se -2 and N -3.

Conventional cell of polymorph S25 in DFT, without thermal expansion
| Space group | a (Å) | b | c | α (°) | β | γ |
| --- | --- | --- | --- | --- | --- | --- |
| P1 | 6.771 | 11.601 | 24.330 | 101.8 | 93.0 | 106.4 |

Its highest X-ray peaks from 2θ = 3.1° to 70°, simulated for a wavelength of 1.5406 Å and lines 0.12° wide, each given by the reflection that adds the most at its top, and how far the learned potential's own cell would shift that
| h k l | d (Å) | 2θ (°) | Peak's height (highest = 100) | Shift in 2θ (°) |
| --- | --- | --- | --- | --- |
| 0 0 1 | 23.652 | 3.73 | 100 | −0.04 |
| 0 0 7 | 3.379 | 26.36 | 17 | −0.29 |
| −1 3 2 | 3.337 | 26.69 | 7 | −0.07 |
| 1 2 2 | 3.287 | 27.11 | 8 | 0.33 |
| 1 2 −5 | 3.255 | 27.38 | 8 | 0.46 |
| 2 −1 5 | 2.686 | 33.33 | 6 | 0.03 |

Limits and warnings
Texture, absorption, anomalous scattering and diffuse scattering are left out.
No thermal factors or expansion could be calculated for S25, since too many of its interpolated phonons in the learned potential are imaginary.
The neutron pattern is the nuclei's alone, with no magnetic lines.
